# A search for the first reaction for F1-1: Sc2SnI8

Its self-consistent runs, the preliminary ones and those for corrections included. Energies and band edges depend on the cutoff and k-points, and different programs and functionals share no zero
| Program | Functional | Cutoff (eV) | Cell | Å³/atom | k-points | Energy (eV) | Pressure (GPa) | Largest force (eV/Å) |
| --- | --- | --- | --- | --- | --- | --- | --- | --- |
| VASP | r2scan+rvv10 (spin) | 500 | Sc2I6 | 40.857 | 4 | −184.59865 |  | 0.0376 |
| VASP | r2scan+rvv10 | 600 | Sc2I6 | 38.146 | 4 | −184.68624 | −0.011 | 0.0019 |
| VASP | r2scan+rvv10 | 600 | Sc2I6 | 38.146 | 15 | −184.68634 | −0.013 | 0.0025 |
| VASP | r2scan+rvv10 (spin) | 500 | Sn3I6 | 40.501 | 7 | −223.63138 |  | 0.0540 |
| VASP | r2scan+rvv10 | 600 | Sn3I6 | 38.609 | 6 | −223.70670 | 0.012 | 0.0159 |
| VASP | r2scan+rvv10 | 600 | Sn3I6 | 38.609 | 20 | −223.69228 | 0.030 | 0.0312 |
| VASP | r2scan+rvv10 (spin) | 500 | Sn5I10 | 43.650 | 4 | −372.75196 |  | 0.0657 |
| VASP | r2scan+rvv10 | 600 | Sn5I10 | 40.909 | 4 | −372.88663 | −0.009 | 0.0076 |
| VASP | r2scan+rvv10 | 600 | Sn5I10 | 40.909 | 8 | −372.89986 | 0.002 | 0.0093 |
| VASP | r2scan+rvv10 (spin) | 500 | Sn8I32 | 50.811 | 2 | −989.04414 |  | 0.3234 |
| VASP | r2scan+rvv10 | 600 | Sn8I32 | 45.134 | 2 | −989.65019 | 0.008 | 0.0023 |
| VASP | r2scan+rvv10 | 600 | Sn8I32 | 45.134 | 4 | −989.66086 | 0.004 | 0.0028 |
| VASP | r2scan+rvv10 (spin) | 500 | Sn2Pt6 | 16.204 | 13 | −358.23351 |  | 0.0227 |
| VASP | r2scan+rvv10 | 600 | Sn2Pt6 | 16.156 | 18 | −358.26380 | 0.030 | 0.0017 |
| VASP | r2scan+rvv10 (spin) | 500 | Sn2Pt6 | 16.156 | 38 | −358.23521 |  | 0.0011 |
| VASP | r2scan+rvv10 | 500 | Sn2Pt6 | 16.156 | 38 | −358.23521 |  | 0.0012 |
| VASP | r2scan+rvv10 | 600 | Sn2Pt6 | 16.156 | 64 | −358.28324 | 0.096 | 0.0010 |
